# Phonons of MnI2 in DFT: SrMnAg2I8

Calculated with VASP (r²SCAN+rVV10) and phonopy.

## The displacements

| Run | Atom | Displacement (Å) | Energy above the undisplaced cell (meV) | Restoring force over displacement (eV/Å²) | Electronic steps |
| --- | --- | --- | --- | --- | --- |
| 1 | Mn 1 | −0.0077 −0.0133 0.0128 | 1.03 | 3.636 | 25 |
| 2 | I 13 | −0.0077 −0.0133 0.0128 | 1.00 | 3.577 | 23 |
| 3 | I 13 | 0.0077 0.0133 −0.0128 | 0.97 | 3.683 | 23 |
| 4 | Mn 1 | 0.0077 0.0133 −0.0128 | 1.03 | 3.640 | 23 |

## The run that the report quotes

```
DAV:  17    -0.806157973943E+03    0.23860E-03   -0.67480E-04 12424   0.173E-01    0.103E-01
DAV:  18    -0.806157104242E+03    0.86970E-03   -0.33766E-04 12176   0.156E-01    0.457E-02
DAV:  19    -0.806157304340E+03   -0.20010E-03   -0.28160E-05 12064   0.489E-02    0.208E-02
DAV:  20    -0.806157286597E+03    0.17744E-04   -0.81810E-07  6720   0.154E-02    0.103E-02
DAV:  21    -0.806157318066E+03   -0.31470E-04   -0.26559E-06  7000   0.127E-02    0.525E-03
DAV:  22    -0.806157320011E+03   -0.19446E-05   -0.15432E-06  6136   0.105E-02    0.363E-03
DAV:  23    -0.806157320017E+03   -0.54060E-08   -0.79230E-07  5528   0.113E-02
   1 F= -.80615732E+03 E0= -.80615732E+03  d E =-.373735E-20  mag=    60.0000
```

```
  FREE ENERGIE OF THE ION-ELECTRON SYSTEM (eV)
  ---------------------------------------------------
  free  energy   TOTEN  =      -806.15732002 eV

  energy  without entropy=     -806.15732002  energy(sigma->0) =     -806.15732002
 POSITION                                       TOTAL-FORCE (eV/Angst)
 -----------------------------------------------------------------------------------
     -0.00000      0.00000      0.00000        -0.001573      0.000883     -0.003624
    -12.39178     -0.00000      6.85418         0.011722     -0.002862     -0.011512
     -8.26119     -0.00000      6.85417        -0.000392      0.000352      0.000728
     -4.13059      0.00000      6.85417         0.000233     -0.000794      0.000061
     -6.19589     -3.57720      6.85418         0.001347      0.000761     -0.001653
    -10.32648     -3.57720     -0.00000         0.001288      0.022684     -0.017756
     -6.19589     -3.57720      0.00000        -0.002033     -0.001173     -0.000516
     -6.19589      3.57720      6.85418        -0.001473     -0.001019     -0.001711
     -8.26119     -0.00000      0.00000        -0.000488     -0.001491     -0.000080
     -4.13059     -0.00000     -0.00000        -0.001005     -0.000468      0.000209
    -10.32649      3.57720     -0.00000        -0.000012     -0.000765      0.000129
     -6.19589      3.57720      0.00000         0.000983      0.000033     -0.000726
    -10.31879     -5.94867      1.64675        -0.025751     -0.045609      0.053595
    -10.32648      1.19240      8.51369         0.003916     -0.000525      0.001432
     -6.19589      1.19240      8.51369         0.000368      0.000809      0.001009
    -10.32648      1.19240      1.65952         0.000165      0.000353      0.000693
    -12.39178     -2.38480      1.65952        -0.003301      0.003356      0.001957
     -8.26119     -2.38480      1.65952         0.005132      0.007640      0.001405
     -4.13059     -2.38480      1.65952         0.000326      0.000198      0.000731
    -12.39178      4.76960      1.65952         0.004506      0.008219      0.002033
     -6.19589      1.19240      1.65952         0.000483      0.000659      0.001010
     -2.06529      1.19240      1.65952         0.005105     -0.000647      0.001851
     -8.26119      4.76960      1.65952        -0.002963      0.003545      0.002143
     -8.26119     -2.38480      8.51369        -0.000055     -0.000258      0.000974
     -8.26119      2.38480     -1.65952         0.001083     -0.000280     -0.002420
     -8.26119     -4.76960      5.19466        -0.000296     -0.000329     -0.000944
     -4.13060     -4.76960      5.19466        -0.006172      0.000261     -0.006668
    -12.39178      2.38480      5.19466         0.008972      0.003580     -0.012553
    -14.45708     -1.19240      5.19466        -0.001407     -0.001468     -0.000955
    -10.32649     -1.19240      5.19466         0.000079     -0.000195     -0.000845
     -6.19589     -1.19240      5.19466        -0.000076      0.000039     -0.000804
    -10.32649     -1.19240     -1.65952        -0.000074      0.000893     -0.001070
     -8.26119      2.38480      5.19466         0.000422      0.000150     -0.000799
     -4.13060      2.38480      5.19466         0.000041      0.000492     -0.000786
     -6.19589     -1.19240     -1.65952         0.000380      0.002666     -0.003822
     -6.19589      5.96200      5.19466         0.000520      0.000310     -0.000718
 -----------------------------------------------------------------------------------
    total drift:                               -0.000294     -0.000104      0.000223
```

## Frequencies at the wave vectors that the supercell holds, in THz

(0.167, 0.167, −0.333): 1.14 1.56 1.99 2.22 2.60 3.15 3.63 4.50 4.89

(0.500, 0.500, 0.000): 1.80 1.84 1.91 2.46 2.54 3.32 3.62 3.77 5.41

(0.333, 0.333, 0.333): 1.82 2.15 2.15 2.69 2.69 3.10 3.60 4.53 4.53

Further known sources of error: the phonons' missing dipole–dipole term.
